# Tests for magnetic moments: TiBe2Se3O10

The nominal charges in TiBe2Se3O10 are Ti +4, Be +2, Se +4 and O -2.

Our DFT code, spin-polarised r²SCAN, polymorph S12, seeded moments: parallel (some lines and columns)
Crystal: 16 atoms, lattice volume = 202.974 Å³
Starting moments: Σ|m| = 16 μB on 16 of 16 sites
SCF iter   1: F=-24688.653861 eV  dr2=1.49e2  M=5.254 μB ∫|m|=5.746 μB
SCF iter   2: F=-24802.096019 eV  dr2=2.22e1  M=0.000 μB ∫|m|=1.505 μB
SCF iter  11: F=-24813.430195 eV  dr2=4.24e-5  M=0.000 μB ∫|m|=0.031 μB
SCF iter  20: F=-24813.430281 eV  dr2=1.89e-11  M=0.000 μB ∫|m|=0.000 μB
SCF converged after 20 iterations
Magnetization: 0.0000 μB (62.0000 up, 62.0000 down)
Absolute magnetization: 0.0000 μB (∫|ρ↑−ρ↓|, with the PAW one-centre terms)
E sigma→0 (E₀):  -24813.430281 eV

Our DFT code, spin-polarised r²SCAN, polymorph S12, seeded moments: opposed 1 (some lines and columns)
Crystal: 16 atoms, lattice volume = 202.974 Å³
Starting moments: Σ|m| = 16 μB on 16 of 16 sites
SCF iter   1: F=-24726.797287 eV  dr2=1.09e2  M=-1.968 μB ∫|m|=4.673 μB
SCF iter   2: F=-24803.435253 eV  dr2=1.79e1  M=0.000 μB ∫|m|=2.385 μB
SCF iter  11: F=-24813.429989 eV  dr2=4.18e-5  M=0.000 μB ∫|m|=0.057 μB
SCF iter  20: F=-24813.430281 eV  dr2=1.55e-11  M=0.000 μB ∫|m|=0.000 μB
SCF converged after 20 iterations
Magnetization: 0.0000 μB (62.0000 up, 62.0000 down)
Absolute magnetization: 0.0000 μB (∫|ρ↑−ρ↓|, with the PAW one-centre terms)
E sigma→0 (E₀):  -24813.430281 eV

Our DFT code, spin-polarised r²SCAN, polymorph S12, seeded moments: opposed 2 (some lines and columns)
Crystal: 16 atoms, lattice volume = 202.974 Å³
Starting moments: Σ|m| = 16 μB on 16 of 16 sites
SCF iter   1: F=-24718.328506 eV  dr2=1.18e2  M=-0.862 μB ∫|m|=4.816 μB
SCF iter   2: F=-24802.976077 eV  dr2=2.03e1  M=0.000 μB ∫|m|=2.157 μB
SCF iter  11: F=-24813.429975 eV  dr2=7.33e-5  M=0.000 μB ∫|m|=0.058 μB
SCF iter  20: F=-24813.430281 eV  dr2=1.67e-11  M=0.000 μB ∫|m|=0.000 μB
SCF converged after 20 iterations
Magnetization: 0.0000 μB (62.0000 up, 62.0000 down)
Absolute magnetization: 0.0000 μB (∫|ρ↑−ρ↓|, with the PAW one-centre terms)
E sigma→0 (E₀):  -24813.430281 eV

Our DFT code, spin-polarised r²SCAN, polymorph S9, seeded moments: parallel (some lines and columns)
Crystal: 32 atoms, lattice volume = 418.989 Å³
Starting moments: Σ|m| = 32 μB on 32 of 32 sites
SCF iter   1: F=-49389.185751 eV  dr2=2.85e2  M=9.995 μB ∫|m|=11.028 μB
SCF iter   2: F=-49604.627326 eV  dr2=4.39e1  M=0.000 μB ∫|m|=2.998 μB
SCF iter  11: F=-49626.923717 eV  dr2=1.05e-4  M=0.000 μB ∫|m|=0.068 μB
SCF iter  20: F=-49626.923918 eV  dr2=7.06e-11  M=0.000 μB ∫|m|=0.000 μB
SCF converged after 20 iterations
Magnetization: 0.0000 μB (124.0000 up, 124.0000 down)
Absolute magnetization: 0.0000 μB (∫|ρ↑−ρ↓|, with the PAW one-centre terms)
E sigma→0 (E₀):  -49626.923918 eV

Our DFT code, spin-polarised r²SCAN, polymorph S9, seeded moments: opposed 1 (some lines and columns)
Crystal: 32 atoms, lattice volume = 418.989 Å³
Starting moments: Σ|m| = 32 μB on 32 of 32 sites
SCF iter   1: F=-49459.031916 eV  dr2=2.12e2  M=2.142 μB ∫|m|=8.818 μB
SCF iter   2: F=-49607.246809 eV  dr2=3.81e1  M=0.000 μB ∫|m|=4.785 μB
SCF iter  11: F=-49626.923443 eV  dr2=1.34e-4  M=0.000 μB ∫|m|=0.100 μB
SCF iter  21: F=-49626.923918 eV  dr2=1.10e-11  M=0.000 μB ∫|m|=0.000 μB
SCF converged after 21 iterations
Magnetization: 0.0000 μB (124.0000 up, 124.0000 down)
Absolute magnetization: 0.0000 μB (∫|ρ↑−ρ↓|, with the PAW one-centre terms)
E sigma→0 (E₀):  -49626.923918 eV

Our DFT code, spin-polarised r²SCAN, polymorph S9, seeded moments: opposed 2 (some lines and columns)
Crystal: 32 atoms, lattice volume = 418.989 Å³
Starting moments: Σ|m| = 32 μB on 32 of 32 sites
SCF iter   1: F=-49441.184965 eV  dr2=2.31e2  M=0.174 μB ∫|m|=9.511 μB
SCF iter   2: F=-49606.454919 eV  dr2=4.01e1  M=0.000 μB ∫|m|=4.290 μB
SCF iter  11: F=-49626.923320 eV  dr2=1.65e-4  M=0.000 μB ∫|m|=0.110 μB
SCF iter  20: F=-49626.923918 eV  dr2=3.72e-11  M=0.000 μB ∫|m|=0.000 μB
SCF converged after 20 iterations
Magnetization: 0.0000 μB (124.0000 up, 124.0000 down)
Absolute magnetization: 0.0000 μB (∫|ρ↑−ρ↓|, with the PAW one-centre terms)
E sigma→0 (E₀):  -49626.923918 eV

Our DFT code, spin-polarised r²SCAN, polymorph S13, seeded moments: parallel (some lines and columns)
Crystal: 32 atoms, lattice volume = 416.996 Å³
Starting moments: Σ|m| = 32 μB on 32 of 32 sites
SCF iter   1: F=-49262.869911 eV  dr2=4.17e2  M=11.028 μB ∫|m|=12.052 μB
SCF iter   2: F=-49593.901355 eV  dr2=5.78e1  M=0.000 μB ∫|m|=3.026 μB
SCF iter  11: F=-49626.916918 eV  dr2=7.43e-5  M=0.000 μB ∫|m|=0.082 μB
SCF iter  20: F=-49626.917172 eV  dr2=5.77e-11  M=0.000 μB ∫|m|=0.000 μB
SCF converged after 20 iterations
Magnetization: 0.0000 μB (124.0000 up, 124.0000 down)
Absolute magnetization: 0.0000 μB (∫|ρ↑−ρ↓|, with the PAW one-centre terms)
E sigma→0 (E₀):  -49626.917172 eV

Our DFT code, spin-polarised r²SCAN, polymorph S13, seeded moments: opposed 1 (some lines and columns)
Crystal: 32 atoms, lattice volume = 416.996 Å³
Starting moments: Σ|m| = 32 μB on 32 of 32 sites
SCF iter   1: F=-49354.885502 eV  dr2=3.21e2  M=3.517 μB ∫|m|=10.211 μB
SCF iter   2: F=-49604.016814 eV  dr2=4.40e1  M=0.000 μB ∫|m|=4.944 μB
SCF iter  11: F=-49626.916873 eV  dr2=9.02e-5  M=0.000 μB ∫|m|=0.076 μB
SCF iter  21: F=-49626.917172 eV  dr2=3.87e-11  M=0.000 μB ∫|m|=0.000 μB
SCF converged after 21 iterations
Magnetization: 0.0000 μB (124.0000 up, 124.0000 down)
Absolute magnetization: 0.0000 μB (∫|ρ↑−ρ↓|, with the PAW one-centre terms)
E sigma→0 (E₀):  -49626.917172 eV

Our DFT code, spin-polarised r²SCAN, polymorph S13, seeded moments: opposed 2 (some lines and columns)
Crystal: 32 atoms, lattice volume = 416.996 Å³
Starting moments: Σ|m| = 32 μB on 32 of 32 sites
SCF iter   1: F=-49288.212673 eV  dr2=3.90e2  M=-5.280 μB ∫|m|=11.696 μB
SCF iter   2: F=-49602.080773 eV  dr2=4.73e1  M=0.000 μB ∫|m|=4.220 μB
SCF iter  11: F=-49626.916850 eV  dr2=1.36e-4  M=0.000 μB ∫|m|=0.077 μB
SCF iter  20: F=-49626.917172 eV  dr2=7.18e-11  M=0.000 μB ∫|m|=0.000 μB
SCF converged after 20 iterations
Magnetization: 0.0000 μB (124.0000 up, 124.0000 down)
Absolute magnetization: 0.0000 μB (∫|ρ↑−ρ↓|, with the PAW one-centre terms)
E sigma→0 (E₀):  -49626.917172 eV

Our DFT code, spin-polarised r²SCAN, polymorph S15, seeded moments: parallel (some lines and columns)
Crystal: 64 atoms, lattice volume = 836.698 Å³
Starting moments: Σ|m| = 64 μB on 64 of 64 sites
SCF iter   1: F=-98744.280298 eV  dr2=6.05e2  M=21.872 μB ∫|m|=23.766 μB
SCF iter   2: F=-99207.939494 eV  dr2=8.98e1  M=0.000 μB ∫|m|=6.036 μB
SCF iter  11: F=-99253.803822 eV  dr2=1.68e-4  M=0.000 μB ∫|m|=0.113 μB
SCF iter  20: F=-99253.804125 eV  dr2=1.28e-10  M=0.000 μB ∫|m|=0.000 μB
SCF converged after 20 iterations
Magnetization: 0.0000 μB (248.0000 up, 248.0000 down)
Absolute magnetization: 0.0001 μB (∫|ρ↑−ρ↓|, with the PAW one-centre terms)
E sigma→0 (E₀):  -99253.804125 eV

Our DFT code, spin-polarised r²SCAN, polymorph S15, seeded moments: opposed 1 (some lines and columns)
Crystal: 64 atoms, lattice volume = 836.698 Å³
Starting moments: Σ|m| = 64 μB on 64 of 64 sites
SCF iter   1: F=-98907.858992 eV  dr2=4.35e2  M=1.159 μB ∫|m|=19.881 μB
SCF iter   2: F=-99212.367350 eV  dr2=8.09e1  M=0.000 μB ∫|m|=9.629 μB
SCF iter  11: F=-99253.802886 eV  dr2=3.66e-4  M=0.000 μB ∫|m|=0.226 μB
SCF iter  21: F=-99253.804125 eV  dr2=4.42e-11  M=0.000 μB ∫|m|=0.000 μB
SCF converged after 21 iterations
Magnetization: 0.0000 μB (248.0000 up, 248.0000 down)
Absolute magnetization: 0.0000 μB (∫|ρ↑−ρ↓|, with the PAW one-centre terms)
E sigma→0 (E₀):  -99253.804125 eV

Our DFT code, spin-polarised r²SCAN, polymorph S15, seeded moments: opposed 2 (some lines and columns)
Crystal: 64 atoms, lattice volume = 836.698 Å³
Starting moments: Σ|m| = 64 μB on 64 of 64 sites
SCF iter   1: F=-98908.010221 eV  dr2=4.35e2  M=-0.618 μB ∫|m|=18.160 μB
SCF iter   2: F=-99212.798716 eV  dr2=8.06e1  M=0.000 μB ∫|m|=8.592 μB
SCF iter  11: F=-99253.802852 eV  dr2=3.70e-4  M=0.000 μB ∫|m|=0.230 μB
SCF iter  20: F=-99253.804125 eV  dr2=8.95e-11  M=0.000 μB ∫|m|=0.000 μB
SCF converged after 20 iterations
Magnetization: 0.0000 μB (248.0000 up, 248.0000 down)
Absolute magnetization: 0.0001 μB (∫|ρ↑−ρ↓|, with the PAW one-centre terms)
E sigma→0 (E₀):  -99253.804125 eV

Our DFT code, spin-polarised r²SCAN, polymorph S2, seeded moments: parallel (some lines and columns)
Crystal: 16 atoms, lattice volume = 193.283 Å³
Starting moments: Σ|m| = 16 μB on 16 of 16 sites
SCF iter   1: F=-24703.418877 eV  dr2=1.33e2  M=4.689 μB ∫|m|=5.206 μB
SCF iter   2: F=-24802.653725 eV  dr2=2.12e1  M=0.000 μB ∫|m|=1.439 μB
SCF iter  11: F=-24813.430066 eV  dr2=4.92e-5  M=0.000 μB ∫|m|=0.032 μB
SCF iter  20: F=-24813.430156 eV  dr2=2.81e-11  M=0.000 μB ∫|m|=0.000 μB
SCF converged after 20 iterations
Magnetization: 0.0000 μB (62.0000 up, 62.0000 down)
Absolute magnetization: 0.0000 μB (∫|ρ↑−ρ↓|, with the PAW one-centre terms)
E sigma→0 (E₀):  -24813.430156 eV

Our DFT code, spin-polarised r²SCAN, polymorph S2, seeded moments: opposed 1 (some lines and columns)
Crystal: 16 atoms, lattice volume = 193.283 Å³
Starting moments: Σ|m| = 16 μB on 16 of 16 sites
SCF iter   1: F=-24725.043695 eV  dr2=1.10e2  M=0.854 μB ∫|m|=5.090 μB
SCF iter   2: F=-24803.128661 eV  dr2=1.99e1  M=0.000 μB ∫|m|=2.396 μB
SCF iter  11: F=-24813.429867 eV  dr2=8.14e-5  M=0.000 μB ∫|m|=0.055 μB
SCF iter  20: F=-24813.430156 eV  dr2=2.14e-11  M=0.000 μB ∫|m|=0.000 μB
SCF converged after 20 iterations
Magnetization: 0.0000 μB (62.0000 up, 62.0000 down)
Absolute magnetization: 0.0000 μB (∫|ρ↑−ρ↓|, with the PAW one-centre terms)
E sigma→0 (E₀):  -24813.430156 eV

Our DFT code, spin-polarised r²SCAN, polymorph S2, seeded moments: opposed 2 (some lines and columns)
Crystal: 16 atoms, lattice volume = 193.283 Å³
Starting moments: Σ|m| = 16 μB on 16 of 16 sites
SCF iter   1: F=-24735.132393 eV  dr2=9.96e1  M=-0.682 μB ∫|m|=4.222 μB
SCF iter   2: F=-24803.579385 eV  dr2=1.92e1  M=0.000 μB ∫|m|=2.310 μB
SCF iter  11: F=-24813.429791 eV  dr2=3.81e-5  M=0.000 μB ∫|m|=0.066 μB
SCF iter  21: F=-24813.430156 eV  dr2=1.50e-11  M=0.000 μB ∫|m|=0.000 μB
SCF converged after 21 iterations
Magnetization: 0.0000 μB (62.0000 up, 62.0000 down)
Absolute magnetization: 0.0000 μB (∫|ρ↑−ρ↓|, with the PAW one-centre terms)
E sigma→0 (E₀):  -24813.430156 eV

Our DFT code, spin-polarised r²SCAN, polymorph S3, seeded moments: parallel (some lines and columns)
Crystal: 16 atoms, lattice volume = 204.869 Å³
Starting moments: Σ|m| = 16 μB on 16 of 16 sites
SCF iter   1: F=-24708.132550 eV  dr2=1.28e2  M=4.330 μB ∫|m|=4.861 μB
SCF iter   2: F=-24802.542748 eV  dr2=1.98e1  M=0.000 μB ∫|m|=1.422 μB
SCF iter  11: F=-24813.485606 eV  dr2=8.81e-5  M=0.000 μB ∫|m|=0.066 μB
SCF iter  20: F=-24813.485906 eV  dr2=1.67e-11  M=0.000 μB ∫|m|=0.000 μB
SCF converged after 20 iterations
Magnetization: 0.0000 μB (62.0000 up, 62.0000 down)
Absolute magnetization: 0.0000 μB (∫|ρ↑−ρ↓|, with the PAW one-centre terms)
E sigma→0 (E₀):  -24813.485906 eV

Our DFT code, spin-polarised r²SCAN, polymorph S3, seeded moments: opposed 1 (some lines and columns)
Crystal: 16 atoms, lattice volume = 204.869 Å³
Starting moments: Σ|m| = 16 μB on 16 of 16 sites
SCF iter   1: F=-24743.745944 eV  dr2=9.07e1  M=1.763 μB ∫|m|=4.633 μB
SCF iter   2: F=-24803.000539 eV  dr2=2.00e1  M=0.000 μB ∫|m|=2.653 μB
SCF iter  11: F=-24813.485786 eV  dr2=3.35e-5  M=0.000 μB ∫|m|=0.033 μB
SCF iter  20: F=-24813.485906 eV  dr2=2.79e-11  M=0.000 μB ∫|m|=0.000 μB
SCF converged after 20 iterations
Magnetization: 0.0000 μB (62.0000 up, 62.0000 down)
Absolute magnetization: 0.0000 μB (∫|ρ↑−ρ↓|, with the PAW one-centre terms)
E sigma→0 (E₀):  -24813.485906 eV

Our DFT code, spin-polarised r²SCAN, polymorph S3, seeded moments: opposed 2 (some lines and columns)
Crystal: 16 atoms, lattice volume = 204.869 Å³
Starting moments: Σ|m| = 16 μB on 16 of 16 sites
SCF iter   1: F=-24733.387916 eV  dr2=1.02e2  M=1.995 μB ∫|m|=4.607 μB
SCF iter   2: F=-24804.224135 eV  dr2=1.67e1  M=0.000 μB ∫|m|=2.176 μB
SCF iter  11: F=-24813.485659 eV  dr2=5.10e-5  M=0.000 μB ∫|m|=0.051 μB
SCF iter  21: F=-24813.485906 eV  dr2=5.42e-12  M=0.000 μB ∫|m|=0.000 μB
SCF converged after 21 iterations
Magnetization: 0.0000 μB (62.0000 up, 62.0000 down)
Absolute magnetization: 0.0000 μB (∫|ρ↑−ρ↓|, with the PAW one-centre terms)
E sigma→0 (E₀):  -24813.485906 eV

Our DFT code, spin-polarised r²SCAN, polymorph S4, seeded moments: parallel (some lines and columns)
Crystal: 16 atoms, lattice volume = 213.491 Å³
Starting moments: Σ|m| = 16 μB on 16 of 16 sites
SCF iter   1: F=-24700.623861 eV  dr2=1.36e2  M=4.717 μB ∫|m|=5.246 μB
SCF iter   2: F=-24802.725124 eV  dr2=2.14e1  M=0.000 μB ∫|m|=1.483 μB
SCF iter  11: F=-24813.503005 eV  dr2=6.59e-5  M=0.000 μB ∫|m|=0.041 μB
SCF iter  20: F=-24813.503137 eV  dr2=2.56e-11  M=0.000 μB ∫|m|=0.000 μB
SCF converged after 20 iterations
Magnetization: 0.0000 μB (62.0000 up, 62.0000 down)
Absolute magnetization: 0.0000 μB (∫|ρ↑−ρ↓|, with the PAW one-centre terms)
E sigma→0 (E₀):  -24813.503137 eV

Our DFT code, spin-polarised r²SCAN, polymorph S4, seeded moments: opposed 1 (some lines and columns)
Crystal: 16 atoms, lattice volume = 213.491 Å³
Starting moments: Σ|m| = 16 μB on 16 of 16 sites
SCF iter   1: F=-24746.471088 eV  dr2=8.84e1  M=-0.000 μB ∫|m|=4.360 μB
SCF iter   2: F=-24804.940833 eV  dr2=1.58e1  M=0.000 μB ∫|m|=2.463 μB
SCF iter  11: F=-24813.502944 eV  dr2=4.94e-5  M=0.000 μB ∫|m|=0.043 μB
SCF iter  21: F=-24813.503137 eV  dr2=8.01e-12  M=0.000 μB ∫|m|=0.000 μB
SCF converged after 21 iterations
Magnetization: 0.0000 μB (62.0000 up, 62.0000 down)
Absolute magnetization: 0.0000 μB (∫|ρ↑−ρ↓|, with the PAW one-centre terms)
E sigma→0 (E₀):  -24813.503137 eV

Our DFT code, spin-polarised r²SCAN, polymorph S4, seeded moments: opposed 2 (some lines and columns)
Crystal: 16 atoms, lattice volume = 213.491 Å³
Starting moments: Σ|m| = 16 μB on 16 of 16 sites
SCF iter   1: F=-24740.934293 eV  dr2=9.43e1  M=-1.548 μB ∫|m|=4.204 μB
SCF iter   2: F=-24803.680385 eV  dr2=1.94e1  M=0.000 μB ∫|m|=2.358 μB
SCF iter  11: F=-24813.502962 eV  dr2=4.91e-5  M=0.000 μB ∫|m|=0.041 μB
SCF iter  20: F=-24813.503137 eV  dr2=2.55e-11  M=0.000 μB ∫|m|=0.000 μB
SCF converged after 20 iterations
Magnetization: 0.0000 μB (62.0000 up, 62.0000 down)
Absolute magnetization: 0.0000 μB (∫|ρ↑−ρ↓|, with the PAW one-centre terms)
E sigma→0 (E₀):  -24813.503137 eV

Our DFT code, spin-polarised r²SCAN, polymorph S5, seeded moments: parallel (some lines and columns)
Crystal: 32 atoms, lattice volume = 426.195 Å³
Starting moments: Σ|m| = 32 μB on 32 of 32 sites
SCF iter   1: F=-49391.351647 eV  dr2=2.83e2  M=10.369 μB ∫|m|=11.372 μB
SCF iter   2: F=-49604.971421 eV  dr2=4.30e1  M=0.000 μB ∫|m|=2.984 μB
SCF iter  11: F=-49627.034546 eV  dr2=1.19e-4  M=0.000 μB ∫|m|=0.078 μB
SCF iter  20: F=-49627.034794 eV  dr2=5.11e-11  M=0.000 μB ∫|m|=0.000 μB
SCF converged after 20 iterations
Magnetization: 0.0000 μB (124.0000 up, 124.0000 down)
Absolute magnetization: 0.0000 μB (∫|ρ↑−ρ↓|, with the PAW one-centre terms)
E sigma→0 (E₀):  -49627.034794 eV

Our DFT code, spin-polarised r²SCAN, polymorph S5, seeded moments: opposed 1 (some lines and columns)
Crystal: 32 atoms, lattice volume = 426.195 Å³
Starting moments: Σ|m| = 32 μB on 32 of 32 sites
SCF iter   1: F=-49488.455261 eV  dr2=1.81e2  M=-1.848 μB ∫|m|=9.014 μB
SCF iter   2: F=-49607.288034 eV  dr2=3.88e1  M=0.000 μB ∫|m|=5.012 μB
SCF iter  11: F=-49627.034126 eV  dr2=1.68e-4  M=0.000 μB ∫|m|=0.120 μB
SCF iter  21: F=-49627.034794 eV  dr2=3.18e-11  M=0.000 μB ∫|m|=0.000 μB
SCF converged after 21 iterations
Magnetization: 0.0000 μB (124.0000 up, 124.0000 down)
Absolute magnetization: 0.0000 μB (∫|ρ↑−ρ↓|, with the PAW one-centre terms)
E sigma→0 (E₀):  -49627.034794 eV

Our DFT code, spin-polarised r²SCAN, polymorph S5, seeded moments: opposed 2 (some lines and columns)
Crystal: 32 atoms, lattice volume = 426.195 Å³
Starting moments: Σ|m| = 32 μB on 32 of 32 sites
SCF iter   1: F=-49463.028148 eV  dr2=2.08e2  M=-1.497 μB ∫|m|=9.400 μB
SCF iter   2: F=-49606.799673 eV  dr2=3.97e1  M=0.000 μB ∫|m|=4.351 μB
SCF iter  11: F=-49627.034248 eV  dr2=1.77e-4  M=0.000 μB ∫|m|=0.106 μB
SCF iter  21: F=-49627.034794 eV  dr2=1.26e-11  M=0.000 μB ∫|m|=0.000 μB
SCF converged after 21 iterations
Magnetization: 0.0000 μB (124.0000 up, 124.0000 down)
Absolute magnetization: 0.0000 μB (∫|ρ↑−ρ↓|, with the PAW one-centre terms)
E sigma→0 (E₀):  -49627.034794 eV

Our DFT code, spin-polarised r²SCAN, polymorph S6, seeded moments: parallel (some lines and columns)
Crystal: 16 atoms, lattice volume = 212.368 Å³
Starting moments: Σ|m| = 16 μB on 16 of 16 sites
SCF iter   1: F=-24685.560452 eV  dr2=1.52e2  M=5.641 μB ∫|m|=6.092 μB
SCF iter   2: F=-24802.195210 eV  dr2=2.22e1  M=0.000 μB ∫|m|=1.511 μB
SCF iter  11: F=-24813.511357 eV  dr2=3.94e-5  M=0.000 μB ∫|m|=0.027 μB
SCF iter  20: F=-24813.511424 eV  dr2=1.76e-11  M=0.000 μB ∫|m|=0.000 μB
SCF converged after 20 iterations
Magnetization: 0.0000 μB (62.0000 up, 62.0000 down)
Absolute magnetization: 0.0000 μB (∫|ρ↑−ρ↓|, with the PAW one-centre terms)
E sigma→0 (E₀):  -24813.511424 eV

Our DFT code, spin-polarised r²SCAN, polymorph S6, seeded moments: opposed 1 (some lines and columns)
Crystal: 16 atoms, lattice volume = 212.368 Å³
Starting moments: Σ|m| = 16 μB on 16 of 16 sites
SCF iter   1: F=-24732.913061 eV  dr2=1.02e2  M=-1.980 μB ∫|m|=4.637 μB
SCF iter   2: F=-24803.651476 eV  dr2=1.95e1  M=0.000 μB ∫|m|=2.484 μB
SCF iter  11: F=-24813.511198 eV  dr2=6.34e-5  M=0.000 μB ∫|m|=0.047 μB
SCF iter  20: F=-24813.511424 eV  dr2=2.05e-11  M=0.000 μB ∫|m|=0.000 μB
SCF converged after 20 iterations
Magnetization: 0.0000 μB (62.0000 up, 62.0000 down)
Absolute magnetization: 0.0000 μB (∫|ρ↑−ρ↓|, with the PAW one-centre terms)
E sigma→0 (E₀):  -24813.511424 eV

Our DFT code, spin-polarised r²SCAN, polymorph S6, seeded moments: opposed 2 (some lines and columns)
Crystal: 16 atoms, lattice volume = 212.368 Å³
Starting moments: Σ|m| = 16 μB on 16 of 16 sites
SCF iter   1: F=-24717.920184 eV  dr2=1.18e2  M=-0.071 μB ∫|m|=5.231 μB
SCF iter   2: F=-24803.177726 eV  dr2=2.02e1  M=0.000 μB ∫|m|=2.161 μB
SCF iter  11: F=-24813.511151 eV  dr2=7.81e-5  M=0.000 μB ∫|m|=0.055 μB
SCF iter  20: F=-24813.511424 eV  dr2=1.84e-11  M=0.000 μB ∫|m|=0.000 μB
SCF converged after 20 iterations
Magnetization: 0.0000 μB (62.0000 up, 62.0000 down)
Absolute magnetization: 0.0000 μB (∫|ρ↑−ρ↓|, with the PAW one-centre terms)
E sigma→0 (E₀):  -24813.511424 eV

Our DFT code, spin-polarised r²SCAN, polymorph S7, seeded moments: parallel (some lines and columns)
Crystal: 32 atoms, lattice volume = 412.091 Å³
Starting moments: Σ|m| = 32 μB on 32 of 32 sites
SCF iter   1: F=-49400.016759 eV  dr2=2.73e2  M=9.723 μB ∫|m|=10.712 μB
SCF iter   2: F=-49604.359110 eV  dr2=4.33e1  M=0.000 μB ∫|m|=2.891 μB
SCF iter  11: F=-49626.830247 eV  dr2=1.29e-4  M=0.000 μB ∫|m|=0.070 μB
SCF iter  20: F=-49626.830460 eV  dr2=7.36e-11  M=0.000 μB ∫|m|=0.000 μB
SCF converged after 20 iterations
Magnetization: 0.0000 μB (124.0000 up, 124.0000 down)
Absolute magnetization: 0.0000 μB (∫|ρ↑−ρ↓|, with the PAW one-centre terms)
E sigma→0 (E₀):  -49626.830460 eV

Our DFT code, spin-polarised r²SCAN, polymorph S7, seeded moments: opposed 1 (some lines and columns)
Crystal: 32 atoms, lattice volume = 412.091 Å³
Starting moments: Σ|m| = 32 μB on 32 of 32 sites
SCF iter   1: F=-49446.096496 eV  dr2=2.25e2  M=-0.605 μB ∫|m|=9.548 μB
SCF iter   2: F=-49605.139092 eV  dr2=4.13e1  M=0.000 μB ∫|m|=4.705 μB
SCF iter  11: F=-49626.830029 eV  dr2=1.65e-4  M=0.000 μB ∫|m|=0.091 μB
SCF iter  21: F=-49626.830460 eV  dr2=1.83e-11  M=0.000 μB ∫|m|=0.000 μB
SCF converged after 21 iterations
Magnetization: 0.0000 μB (124.0000 up, 124.0000 down)
Absolute magnetization: 0.0000 μB (∫|ρ↑−ρ↓|, with the PAW one-centre terms)
E sigma→0 (E₀):  -49626.830460 eV

Our DFT code, spin-polarised r²SCAN, polymorph S7, seeded moments: opposed 2 (some lines and columns)
Crystal: 32 atoms, lattice volume = 412.091 Å³
Starting moments: Σ|m| = 32 μB on 32 of 32 sites
SCF iter   1: F=-49472.049735 eV  dr2=1.98e2  M=-0.323 μB ∫|m|=9.139 μB
SCF iter   2: F=-49605.991017 eV  dr2=4.00e1  M=0.000 μB ∫|m|=4.732 μB
SCF iter  11: F=-49626.829690 eV  dr2=1.86e-4  M=0.000 μB ∫|m|=0.127 μB
SCF iter  21: F=-49626.830460 eV  dr2=5.03e-11  M=0.000 μB ∫|m|=0.000 μB
SCF converged after 21 iterations
Magnetization: 0.0000 μB (124.0000 up, 124.0000 down)
Absolute magnetization: 0.0000 μB (∫|ρ↑−ρ↓|, with the PAW one-centre terms)
E sigma→0 (E₀):  -49626.830460 eV

Our DFT code, spin-polarised r²SCAN, polymorph S8, seeded moments: parallel (some lines and columns)
Crystal: 48 atoms, lattice volume = 624.667 Å³
Starting moments: Σ|m| = 48 μB on 48 of 48 sites
SCF iter   1: F=-74090.935519 eV  dr2=4.20e2  M=13.911 μB ∫|m|=15.470 μB
SCF iter   2: F=-74406.785966 eV  dr2=6.46e1  M=0.000 μB ∫|m|=4.329 μB
SCF iter  11: F=-74440.324863 eV  dr2=2.58e-4  M=0.000 μB ∫|m|=0.123 μB
SCF iter  20: F=-74440.325281 eV  dr2=1.42e-10  M=0.000 μB ∫|m|=0.000 μB
SCF converged after 20 iterations
Magnetization: 0.0000 μB (186.0000 up, 186.0000 down)
Absolute magnetization: 0.0000 μB (∫|ρ↑−ρ↓|, with the PAW one-centre terms)
E sigma→0 (E₀):  -74440.325281 eV

Our DFT code, spin-polarised r²SCAN, polymorph S8, seeded moments: opposed 1 (some lines and columns)
Crystal: 48 atoms, lattice volume = 624.667 Å³
Starting moments: Σ|m| = 48 μB on 48 of 48 sites
SCF iter   1: F=-74201.873657 eV  dr2=3.03e2  M=-1.600 μB ∫|m|=12.752 μB
SCF iter   2: F=-74408.802893 eV  dr2=6.07e1  M=0.000 μB ∫|m|=7.110 μB
SCF iter  11: F=-74440.324339 eV  dr2=2.91e-4  M=0.000 μB ∫|m|=0.169 μB
SCF iter  21: F=-74440.325281 eV  dr2=1.16e-10  M=0.000 μB ∫|m|=0.000 μB
SCF converged after 21 iterations
Magnetization: 0.0000 μB (186.0000 up, 186.0000 down)
Absolute magnetization: 0.0001 μB (∫|ρ↑−ρ↓|, with the PAW one-centre terms)
E sigma→0 (E₀):  -74440.325281 eV

Our DFT code, spin-polarised r²SCAN, polymorph S8, seeded moments: opposed 2 (some lines and columns)
Crystal: 48 atoms, lattice volume = 624.667 Å³
Starting moments: Σ|m| = 48 μB on 48 of 48 sites
SCF iter   1: F=-74176.619351 eV  dr2=3.29e2  M=-1.050 μB ∫|m|=14.057 μB
SCF iter   2: F=-74408.489655 eV  dr2=6.14e1  M=0.000 μB ∫|m|=6.637 μB
SCF iter  11: F=-74440.324613 eV  dr2=2.32e-4  M=0.000 μB ∫|m|=0.136 μB
SCF iter  21: F=-74440.325281 eV  dr2=9.04e-11  M=0.000 μB ∫|m|=0.000 μB
SCF converged after 21 iterations
Magnetization: 0.0000 μB (186.0000 up, 186.0000 down)
Absolute magnetization: 0.0000 μB (∫|ρ↑−ρ↓|, with the PAW one-centre terms)
E sigma→0 (E₀):  -74440.325281 eV
